# Powder patterns and thermal motion: Na15TaVSbO15, polymorph S7

DFT here is VASP in r²SCAN+rVV10.

The nominal charges in Na15TaVSbO15 are Na +1, Ta +5, V +5, Sb +5 and O -2.

Conventional cell of polymorph S7 at 300 K, from DFT's static cell and the learned potential's expansion by zero-point and thermal motion together
| Space group | a (Å) | b | c | α (°) | β | γ |
| --- | --- | --- | --- | --- | --- | --- |
| Cm | 14.472 | 9.819 | 6.440 | 90.0 | 102.0 | 90.0 |

Its highest X-ray peaks from 2θ = 3.1° to 70°, simulated for a wavelength of 1.5406 Å and lines 0.12° wide, each given by the reflection that adds the most at its top, and how far the learned potential's own cell would shift that
| h k l | d (Å) | 2θ (°) | Peak's height (highest = 100) | Shift in 2θ (°) |
| --- | --- | --- | --- | --- |
| 2 0 −1 | 5.281 | 16.77 | 88 | −0.11 |
| 1 1 1 | 4.704 | 18.85 | 79 | −0.08 |
| 3 1 0 | 4.254 | 20.87 | 77 | −0.22 |
| 3 3 0 | 2.689 | 33.29 | 51 | −0.22 |
| 6 0 0 | 2.360 | 38.10 | 48 | −0.46 |
| 1 3 −2 | 2.295 | 39.22 | 100 | −0.12 |

Mean square displacements in S7 at 300 K, in the learned potential (Å²)
| O | Na | V | Sb | Ta |
| --- | --- | --- | --- | --- |
| 0.0096 | 0.0118 | 0.0066 | 0.0046 | 0.0052 |

Limits and warnings
Texture, absorption, anomalous scattering and diffuse scattering are left out.
For Na in S7 42% of the rms force isn't harmonic at 600 K, so that element's motion is rough from there.
No separate long-range electric term is added to the phonons, so the splitting of longitudinal from transverse optical modes is missing at Γ and rough near it.
